# A molecule's splitting by DFT for F1-1: La2GaCu10Si5Sb6

Its self-consistent runs, the preliminary ones and those for corrections included. Energies and band edges depend on the cutoff and k-points, and different programs and functionals share no zero. A gap that is reported also takes in k-points off these meshes
| Program | Functional | Cutoff (eV) | Cell | Å³/atom | k-points | Energy (eV) | Band edges on its mesh (eV) | Pressure (GPa) | Largest force (eV/Å) |
| --- | --- | --- | --- | --- | --- | --- | --- | --- | --- |
| Our DFT code | r2scan | 500 | La2Cu10Ga1Si5Sb6 | 18.191 | 9 | −124826.36478 |  | 0.906 | 0.0758 |
| Our DFT code | r2scan | 500 | La2Cu10Ga1Si5Sb6 | 18.366 | 33 | −124826.49092 |  | −0.002 | 0.0047 |
| Our DFT code | r2scan | 500 | La2Cu10Ga1Si5Sb6 | 18.366 | 67 | −124826.50004 |  | −0.004 | 0.0294 |
| Our DFT code | r2scan | 500 | Ga1Cu10Sb6Si5La2 | 33.165 | 25 | −124824.47482 |  | −0.739 | 0.2287 |
| Our DFT code | r2scan | 500 | Ga1Cu10Sb6Si5La2 | 33.165 | 25 | −124824.47793 |  | −0.750 | 0.1283 |
| Our DFT code | r2scan | 500 | O1H2 | 650.000 | 1 | −600.36901 | −7.5530 −0.3188 | −0.000 | 0.0027 |
| Our DFT code | r2scan | 500 | Ga2Cu20Sb12Si10La4O1H2 | 31.214 | 11 | −250249.70455 |  | −0.531 | 0.2624 |
| Our DFT code | r2scan | 500 | Ga2Cu20Sb12Si10La4 | 33.165 | 11 | −249648.96529 |  | −0.759 | 0.1296 |
| Our DFT code | r2scan | 500 | Ga2Cu20Sb12Si10La4O1H2 | 31.214 | 11 | −250249.43911 |  | −0.514 | 0.2758 |
| Our DFT code | r2scan | 500 | Ga2Cu20Sb12Si10La4O1H2 | 31.214 | 11 | −250249.23304 |  | −0.542 | 0.2252 |
| Our DFT code | r2scan | 500 | Ga2Cu20Sb12Si10La4O1H2 | 31.214 | 11 | −250249.21166 |  | −0.575 | 0.1905 |
| Our DFT code | r2scan | 500 | Ga2Cu20Sb12Si10La4O1H2 | 31.214 | 11 | −250249.16382 |  | −0.516 | 0.1756 |
| Our DFT code | r2scan | 500 | Ga2Cu20Sb12Si10La4O1H2 | 31.214 | 11 | −250249.72107 |  | −0.589 | 0.2748 |
| Our DFT code | r2scan | 500 | Ga2Cu20Sb12Si10La4O1H2 | 31.214 | 11 | −250249.72027 |  | −0.577 | 0.2424 |
| Our DFT code | r2scan | 500 | Ga2Cu20Sb12Si10La4O1H2 | 31.214 | 11 | −250249.72331 |  | −0.588 | 0.2557 |
| Our DFT code | r2scan | 500 | Ga2Cu20Sb12Si10La4O1H2 | 31.214 | 11 | −250249.76609 |  | −0.565 | 0.5511 |
| Our DFT code | r2scan | 500 | Ga2Cu20Sb12Si10La4O1H2 | 31.214 | 11 | −250249.37096 |  | −0.773 | 0.2699 |
| Our DFT code | r2scan | 500 | Ga2Cu20Sb12Si10La4O1H2 | 31.214 | 11 | −250249.40987 |  | −0.788 | 0.1505 |
| Our DFT code | r2scan | 500 | Ga2Cu20Sb12Si10La4O1H2 | 31.214 | 11 | −250249.46428 |  | −0.808 | 0.1647 |
| Our DFT code | r2scan | 500 | Ga2Cu20Sb12Si10La4O1H2 | 31.214 | 11 | −250249.55271 |  | −0.839 | 0.1848 |
| Our DFT code | r2scan | 500 | Ga2Cu20Sb12Si10La4O1H2 | 31.214 | 11 | −250249.71649 |  | −0.887 | 0.2815 |
| Our DFT code | r2scan | 500 | Ga2Cu20Sb12Si10La4O1H2 | 31.214 | 11 | −250249.94608 |  | −0.809 | 0.2066 |
| Our DFT code | r2scan | 500 | Ga2Cu20Sb12Si10La4O1H2 | 31.214 | 11 | −250249.98384 |  | −0.764 | 0.1919 |
| Our DFT code | r2scan | 500 | Ga2Cu20Sb12Si10La4O1H2 | 31.214 | 11 | −250250.01810 |  | −0.701 | 0.1672 |
| Our DFT code | r2scan | 500 | Ga2Cu20Sb12Si10La4O1H2 | 31.214 | 11 | −250250.07245 |  | −0.638 | 0.1409 |
| Our DFT code | r2scan | 500 | Ga2Cu20Sb12Si10La4O1H2 | 31.214 | 11 | −250250.08975 |  | −0.619 | 0.1542 |
| Our DFT code | r2scan | 500 | Ga2Cu20Sb12Si10La4O1H2 | 31.214 | 11 | −250250.07535 |  | −0.597 | 0.1990 |
| Our DFT code | r2scan | 500 | Ga2Cu20Sb12Si10La4O1H2 | 31.214 | 11 | −250250.03645 |  | −0.584 | 0.2428 |
| Our DFT code | r2scan | 500 | Ga2Cu20Sb12Si10La4O1H2 | 31.214 | 11 | −250249.98508 |  | −0.567 | 0.2550 |
| Our DFT code | r2scan | 500 | Ga2Cu20Sb12Si10La4O1H2 | 31.214 | 11 | −250249.96278 |  | −0.561 | 0.2431 |
| Our DFT code | r2scan | 500 | Ga2Cu20Sb12Si10La4O1H2 | 31.214 | 11 | −250250.09207 |  | −0.620 | 0.1517 |
| Our DFT code | r2scan | 500 | Ga2Cu20Sb12Si10La4O1H2 | 31.214 | 11 | −250249.96238 |  | −0.562 | 0.2428 |
| Our DFT code | r2scan | 500 | Ga2Cu20Sb12Si10La4O1H2 | 31.214 | 11 | −250249.43076 |  | −0.721 | 0.1431 |
| Our DFT code | r2scan | 500 | Ga2Cu20Sb12Si10La4O1H2 | 31.214 | 11 | −250250.10024 |  | −0.646 | 0.1352 |
| Our DFT code | r2scan | 500 | Ga2Cu20Sb12Si10La4O1H2 | 31.214 | 11 | −250249.99304 |  | −0.608 | 0.2018 |
| Our DFT code | r2scan | 500 | Ga2Cu20Sb12Si10La4O1H2 | 31.214 | 11 | −250250.14743 |  | −0.600 | 0.2657 |
| Our DFT code | r2scan | 500 | Ga2Cu20Sb12Si10La4O1H2 | 31.214 | 18 | −250249.71142 |  | −0.579 | 0.2473 |
| Our DFT code | r2scan | 500 | Ga2Cu20Sb12Si10La4 | 33.165 | 18 | −249648.96471 |  | −0.749 | 0.1242 |
| Our DFT code | r2scan | 500 | Ga2Cu20Sb12Si10La4 | 33.165 | 11 | −249648.96533 |  | −0.754 | 0.1306 |
| Our DFT code | r2scan | 500 | Ga2Cu20Sb12Si10La4O1H2 | 31.214 | 18 | −250250.09679 |  | −0.637 | 0.1277 |
| Our DFT code | r2scan | 500 | Ga2Cu20Sb12Si10La4O1H2 | 31.214 | 18 | −250250.13315 |  | −0.591 | 0.2660 |

Further known sources of error: the slab's atoms that were held still.
